# A search for non-collinear orders for Fe2OF4: Fe5Pd4O2F14

Its self-consistent runs, the preliminary ones and those for corrections included. Energies and band edges depend on the cutoff and k-points, and different programs and functionals share no zero. A gap that is reported also takes in k-points off these meshes. This build of our DFT code has its own zero of energy, so its totals and levels can't be compared with an earlier build's, and its gaps can differ too
| Program | Functional | Cutoff (eV) | Cell | Å³/atom | k-points | Energy (eV) | Band edges on its mesh (eV) | Pressure (GPa) | Largest force (eV/Å) |
| --- | --- | --- | --- | --- | --- | --- | --- | --- | --- |
| Our DFT code | r2scan+rvv10 (spin) | 420 | Fe4O2F8 | 11.270 | 46 | −98.20361 | −5.7908 −3.7612 | −3.211 | 0.6629 |
| Our DFT code | r2scan+rvv10 (spin) | 420 | Fe4O2F8 | 11.270 | 32 | −97.26683 | −5.2758 −4.1715 | −0.066 | 0.0198 |
| Our DFT code | r2scan+rvv10 (spin) | 420 | Fe4O2F8 | 11.270 | 32 | −97.95110 | −5.5071 −3.9416 | −2.505 | 0.5601 |
| Our DFT code | r2scan+rvv10 (spin) | 420 | Fe4O2F8 | 11.270 | 46 | −97.83996 | −5.5693 −3.9644 | −2.151 | 0.6522 |
| Our DFT code | r2scan+rvv10 (spin) | 420 | Fe8O4F16 | 11.270 | 18 | −194.91373 | −5.4545 −4.0468 | −0.732 | 0.1404 |
| Our DFT code | r2scan+rvv10 (spin) | 420 | Fe8O4F16 | 11.270 | 18 | −195.71498 | −5.5743 −4.0370 | −2.209 | 0.5725 |
| Our DFT code | r2scan+rvv10 (spin) | 420 | Fe8O4F16 | 11.270 | 18 | −196.12053 | −5.7268 −3.8724 | −2.755 | 0.7369 |
| Our DFT code | r2scan+rvv10 (spin) | 420 | Fe8O4F16 | 11.270 | 18 | −195.87498 | −5.7351 −3.9611 | −2.460 | 0.5354 |
| Our DFT code | r2scan+rvv10 (spin) | 420 | Fe8O4F16 | 11.270 | 18 | −195.12399 | −5.4284 −3.9741 | −1.112 | 0.1737 |
| Our DFT code | r2scan+rvv10 (spin) | 420 | Fe8O4F16 | 11.270 | 18 | −195.90941 | −5.5729 −4.0117 | −2.536 | 0.4909 |
| Our DFT code | r2scan+rvv10 (spin) | 420 | Fe8O4F16 | 11.270 | 18 | −196.20467 | −5.6941 −3.9336 | −2.864 | 0.6628 |
| Our DFT code | r2scan+rvv10 (spin) | 420 | Fe8O4F16 | 11.270 | 18 | −195.47163 | −5.5510 −4.0765 | −1.776 | 0.6438 |
| Our DFT code | r2scan+rvv10 (non-collinear) | 420 | Fe8O4F16 | 11.270 | 18 | −196.40720 | −5.7774 −3.7653 |  |  |
| Our DFT code | r2scan+rvv10 (non-collinear) | 420 | Fe8O4F16 | 11.270 | 18 | −196.40720 | −5.7771 −3.7650 |  |  |
| Our DFT code | r2scan+rvv10 (non-collinear) | 420 | Fe8O4F16 | 11.270 | 18 | −196.40721 | −5.7774 −3.7648 |  |  |
